# Phonons of Ag3O in DFT: LiAgH2O2

Calculated with VASP (r²SCAN+rVV10) and phonopy.

## The displacements

| Run | Atom | Displacement (Å) | Energy above the undisplaced cell (meV) | Restoring force over displacement (eV/Å²) | Electronic steps |
| --- | --- | --- | --- | --- | --- |
| 1 | O 1 | −0.0152 −0.0088 −0.0095 | 1.43 | 5.937 | 12 |
| 2 | Ag 19 | −0.0152 −0.0088 −0.0095 | 1.43 | 6.371 | 12 |
| 3 | Ag 19 | −0.0152 0.0088 0.0095 | 1.32 | 3.948 | 12 |
| 4 | Ag 19 | 0.0000 0.0176 −0.0095 | 2.17 | 8.817 | 12 |
| 5 | O 1 | 0.0152 0.0088 0.0095 | 1.43 | 5.961 | 12 |
| 6 | Ag 19 | 0.0152 0.0088 0.0095 | 1.60 | 6.441 | 12 |
| 7 | Ag 19 | 0.0152 −0.0088 −0.0095 | 0.74 | 3.860 | 12 |
| 8 | Ag 19 | 0.0000 −0.0176 0.0095 | 1.83 | 8.712 | 12 |

## The run that the report quotes

```
DAV:   6    -0.112765657708E+04    0.30037E-03   -0.35316E-03 25632   0.399E-01    0.751E-02
DAV:   7    -0.112765678897E+04   -0.21189E-03   -0.13531E-03 33168   0.142E-01    0.585E-02
DAV:   8    -0.112765683620E+04   -0.47229E-04   -0.12139E-04 27600   0.539E-02    0.270E-02
DAV:   9    -0.112765684174E+04   -0.55333E-05   -0.70631E-05 25272   0.299E-02    0.872E-03
DAV:  10    -0.112765681388E+04    0.27856E-04   -0.76369E-06 13016   0.125E-02    0.357E-03
DAV:  11    -0.112765681047E+04    0.34087E-05   -0.12946E-06  9872   0.640E-03    0.195E-03
DAV:  12    -0.112765681221E+04   -0.17422E-05   -0.71772E-07  9856   0.455E-03
   1 F= -.11276568E+04 E0= -.11276310E+04  d E =-.516372E-01
```

```
  FREE ENERGIE OF THE ION-ELECTRON SYSTEM (eV)
  ---------------------------------------------------
  free  energy   TOTEN  =     -1127.65681221 eV

  energy  without entropy=    -1127.60517499  energy(sigma->0) =    -1127.63099360
 POSITION                                       TOTAL-FORCE (eV/Angst)
 -----------------------------------------------------------------------------------
     -7.92430     -1.52503     -2.48068        -0.019981      0.002237     -0.017466
     -7.92430      7.62516     -2.48068         0.000258      0.000028      0.000695
     -7.92430      7.62516      2.48068        -0.000260     -0.000552      0.000024
    -10.56573      3.05007      2.48068         0.000026      0.000265      0.000301
     -2.64144      7.62516     -2.48068        -0.000139     -0.003091      0.001069
    -10.56573      3.05007     -2.48068         0.000473     -0.000348     -0.001292
     -5.28287      3.05007      2.48068        -0.000538      0.001457     -0.000901
    -13.20717      7.62516     -2.48068         0.000014      0.000092      0.000190
     -5.28287      3.05007     -2.48068         0.001299     -0.000323      0.001362
     -5.28286      6.10013     -7.44203         0.000370     -0.000003      0.000047
     -5.28286      6.10013     -2.48068        -0.000026     -0.000177      0.000249
    -13.20716      1.52503     -2.48068         0.000033      0.000128     -0.000997
     -7.92430     10.67522     -2.48068        -0.000277      0.000404     -0.000135
     -7.92430      1.52503     -7.44203        -0.000267     -0.001439      0.000499
     -7.92430      1.52503     -2.48068         0.000562      0.001283     -0.000489
    -10.56573      6.10013     -7.44203         0.015304      0.037240     -0.034402
    -10.56573      6.10013     -2.48068         0.000285     -0.000253      0.000054
     -2.64143      1.52503     -2.48068         0.000139      0.000360      0.000689
     -9.74310     -1.40725     -3.87824         0.019657     -0.145127      0.119369
     -9.74310      7.72536     -3.86871         0.006636     -0.012550     -0.004810
     -9.74310      7.72536      1.09264         0.007051     -0.012568     -0.004888
    -12.38454      3.15026      1.09264         0.006796     -0.012847     -0.004531
     -4.46024      7.72536     -3.86871         0.007055     -0.012930     -0.004003
    -12.38454      3.15026     -3.86871         0.006228     -0.011876     -0.004871
     -7.10167      3.15026      1.09264         0.006936     -0.012423     -0.004575
    -15.02597      7.72536     -3.86871         0.006606     -0.012577     -0.004674
     -7.10167      3.15026     -3.86871         0.006592     -0.012432     -0.004522
     -6.27904      4.57510     -6.05399         0.013814     -0.000275      0.004462
     -6.27904      4.57510     -1.09264         0.014024     -0.000253      0.004214
    -14.20334      0.00000     -1.09264         0.014338     -0.000692      0.004339
     -8.92047      9.15019     -1.09264         0.014881     -0.000544      0.004399
     -8.92047     -0.00000     -6.05399         0.032388      0.029125     -0.041506
     -8.92047      0.00000     -1.09264         0.014422     -0.003137      0.003641
    -11.56191      4.57510     -6.05399         0.015786      0.003326      0.002540
    -11.56191      4.57510     -1.09264         0.014499     -0.000242      0.003935
     -3.63761      0.00000     -1.09264         0.014356     -0.000062      0.004888
     -6.10550      7.72536     -6.05399        -0.009005     -0.012198      0.003858
     -6.10550      7.72536     -1.09264        -0.007113     -0.011736      0.005091
    -14.02979      3.15026     -1.09264        -0.007423     -0.012054      0.004247
     -8.74693     12.30045     -1.09264        -0.007261     -0.012222      0.004652
     -8.74693      3.15026     -6.05399        -0.007688     -0.011320      0.003678
     -8.74693      3.15026     -1.09264        -0.007427     -0.011731      0.004467
    -11.38836      7.72536     -6.05399        -0.002892     -0.017372     -0.002214
    -11.38836      7.72536     -1.09264        -0.007359     -0.012126      0.004149
     -3.46406      3.15026     -1.09264        -0.023692     -0.012681     -0.015503
     -8.74693      5.99993     -6.05399        -0.013550      0.019033     -0.009225
     -8.74693      5.99993     -1.09264        -0.006740      0.012549      0.004271
     -0.82263      1.42484     -1.09264        -0.007111      0.012982      0.007318
     -3.46406      5.99993     -6.05399        -0.006842      0.012381      0.004322
     -3.46406      5.99993     -1.09264        -0.007125      0.013743      0.003516
    -11.38836      1.42484     -1.09264        -0.006592      0.012311      0.004315
     -6.10550     10.57503     -1.09264        -0.006454      0.012102      0.005196
     -6.10550      1.42484     -6.05399        -0.006701      0.012853      0.004284
     -6.10550      1.42484     -1.09264        -0.006626      0.012903      0.005188
    -12.21099      9.15019     -3.86871        -0.014141      0.000512     -0.004976
     -4.28669      4.57510     -3.86871        -0.014172      0.000682     -0.004505
     -4.28669      4.57510      1.09264        -0.029429      0.007092     -0.001876
     -6.92812      9.15019     -3.86871        -0.014626      0.000595     -0.004281
     -6.92812      9.15019      1.09264        -0.013458      0.000749     -0.005061
     -6.92812     -0.00000     -3.86871        -0.009966      0.000219     -0.003235
     -1.64526      9.15019     -3.86871        -0.016297      0.014412     -0.000532
     -9.56956      4.57510     -3.86871        -0.014760      0.000608     -0.004427
     -9.56956      4.57510      1.09264        -0.013831      0.000362     -0.005107
     -7.10167     -3.15026     -3.86871         0.001290      0.015459     -0.003028
     -7.10167      5.99993     -3.86871         0.007402      0.011949     -0.004730
     -7.10167      5.99993      1.09264         0.007888      0.012216     -0.004760
     -9.74310      1.42484      1.09264         0.007743      0.012009     -0.004717
     -1.81880      5.99993     -3.86871         0.007361      0.012560     -0.004326
     -9.74310      1.42484     -3.86871         0.005869      0.046460     -0.000125
     -4.46024      1.42484      1.09264         0.016722      0.013666      0.000678
    -12.38454      5.99993     -3.86871         0.007090      0.011443     -0.004964
     -4.46024      1.42484     -3.86871         0.007578      0.012364     -0.004537
 -----------------------------------------------------------------------------------
    total drift:                               -0.000834     -0.001766      0.001249
```

## Frequencies at the wave vectors that the supercell holds, in THz

(0.333, −0.333, 0.333): 1.37 1.63 1.80 1.88 2.16 2.48 2.67 2.83 3.02 3.15 3.36 3.59 3.76 4.12 4.49 5.01 5.36 5.68 8.23 9.16 9.29 10.63 10.91 11.18

(0.000, 0.333, 0.333): 1.66 1.66 1.91 2.24 2.24 2.40 2.95 2.95 3.10 3.13 3.13 3.29 4.21 4.21 4.26 5.14 5.14 5.22 7.60 9.70 9.70 10.20 10.20 11.47
